# Local structure and the atoms' vibrations: NaCr3Cl8O, polymorph S54

The nominal charges in NaCr3Cl8O are Na +1, Cr +3, Cl -1 and O -2.

Local structure and the atoms' vibrations of polymorph S54: near contacts, from the learned potential's harmonic phonons
| Pair | Contacts in the primitive cell | Mean length (Å) | Static variance (Å²) | Thermal σ² at 20 K (Å²) | At 300 K | Range of lengths (Å) | Range of σ² at 300 K |
| --- | --- | --- | --- | --- | --- | --- | --- |
| Na–O | 2 | 2.201 | 0.0000 | 0.0046 | 0.0075 | 2.197 to 2.205 | 0.0074 to 0.0076 |
| Cl–O from 2.79 Å | 2 | 2.800 | 0.0000 | 0.0037 | 0.0057 | 2.795 to 2.806 | 0.0056 to 0.0058 |
| Cl–O from 3.04 Å | 12 | 3.124 | 0.0025 | 0.0052 | 0.0112 | 3.042 to 3.198 | 0.0107 to 0.0121 |
| Cr–O | 4 | 1.847 | 0.0000 | 0.0023 | 0.0026 | 1.841 to 1.852 | 0.0026 to 0.0027 |
| Na–Cl | 14 | 3.059 | 0.0528 | 0.0110 | 0.0541 | 2.723 to 3.454 | 0.0135 to 0.0823 |
| Cr–Cl | 32 | 2.365 | 0.0014 | 0.0027 | 0.0047 | 2.320 to 2.465 | 0.0039 to 0.0066 |

The atoms' vibrations in S54, where β is the reduced partition function ratio for a nominal isotope one unit heavier than the element's mean mass
| Element | Kinetic energy at 300 K (meV) | Mean force constant (N/m) | 1000 ln β per mass unit at 300 K | At 600 K |
| --- | --- | --- | --- | --- |
| O | 54.65 | 227 | 36.13 | 9.85 |
| Na | 40.59 | 34 | 2.92 | 0.74 |
| Cl | 42.32 | 102 | 3.76 | 0.96 |
| Cr | 44.72 | 258 | 4.34 | 1.13 |

Limits and warnings
The motion is harmonic, so the peaks are symmetric. These values have no error bar of their own.
The potential has no spins, so magnetic order, its heat capacity and its coupling to the lattice are left out.
In S54 43% of the rms force at 600 K isn't harmonic, so its values at that temperature and above are rough.
For Na in S54 58% of the rms force isn't harmonic at 300 K, so that element's motion is rough from there.
No separate long-range electric term is added to the phonons, so the splitting of longitudinal from transverse optical modes is missing at Γ and rough near it.
A shell ends at the widest gap in its distances that begins within 1.35 times the shortest. For loose contacts a small change of structure can move that end far, so their counts and means can't be compared between polymorphs. The Cl–O contacts stop at 3.198 Å, and the next is at 3.939 Å.

Wall time and hardware
The phonons, the pair distributions and the neutron spectra together, in the learned potential, for S54 (26 atoms in the cell): 10 s on one H100 and 20 CPU cores, both shared with up to five other calculations.
